# A pull to the peak of the stress for F2: Y2Ti3Pb3H30

Its self-consistent runs, the preliminary ones and those for corrections included. Energies and band edges depend on the cutoff and k-points, and different programs and functionals share no zero
| Program | Functional | Cutoff (eV) | Cell | Å³/atom | k-points | Energy (eV) | Pressure (GPa) | Largest force (eV/Å) |
| --- | --- | --- | --- | --- | --- | --- | --- | --- |
| Our DFT code | r2scan+rvv10 | 500 | Y2Ti3Pb3H30 | 11.996 | 55 | −51465.12275 | 0.000 | 0.0004 |
| Our DFT code | r2scan+rvv10 | 500 | Y2Ti3Pb3H30 | 11.998 | 98 | −51465.10539 | 0.002 | 0.0083 |
| Our DFT code | r2scan+rvv10 | 500 | Y2Ti3Pb3H30 | 12.050 | 78 | −51465.09114 | −0.172 | 0.0001 |
| Our DFT code | r2scan+rvv10 | 500 | Y2Ti3Pb3H30 | 12.171 | 78 | −51465.08551 | −0.388 | 0.0002 |
| Our DFT code | r2scan+rvv10 | 500 | Y2Ti3Pb3H30 | 12.171 | 78 | −51465.09077 | −0.209 | 0.0001 |
| Our DFT code | r2scan+rvv10 | 500 | Y2Ti3Pb3H30 | 12.050 | 78 | −51465.08969 | −0.268 | 0.0002 |
| Our DFT code | r2scan+rvv10 | 500 | Y2Ti3Pb3H30 | 12.050 | 78 | −51465.09017 | −0.171 | 0.0002 |
| Our DFT code | r2scan+rvv10 | 500 | Y2Ti3Pb3H30 | 12.050 | 78 | −51465.08865 | −0.171 | 0.0001 |
| Our DFT code | r2scan+rvv10 | 500 | Y2Ti3Pb3H30 | 12.067 | 78 | −51465.09121 | −0.191 | 0.0005 |
| Our DFT code | r2scan+rvv10 | 500 | Y2Ti3Pb3H30 | 12.270 | 78 | −51464.97510 | −0.759 | 0.0001 |
| Our DFT code | r2scan+rvv10 | 500 | Y2Ti3Pb3H30 | 12.239 | 78 | −51464.97516 | −0.743 | 0.0001 |
| Our DFT code | r2scan+rvv10 | 500 | Y2Ti3Pb3H30 | 12.454 | 78 | −51464.61508 | −1.333 | 0.0001 |
| Our DFT code | r2scan+rvv10 | 500 | Y2Ti3Pb3H30 | 12.446 | 78 | −51464.61645 | −1.429 | 0.0003 |
| Our DFT code | r2scan+rvv10 | 500 | Y2Ti3Pb3H30 | 12.635 | 78 | −51464.08255 | −1.704 | 0.0011 |
| Our DFT code | r2scan+rvv10 | 500 | Y2Ti3Pb3H30 | 12.576 | 78 | −51464.08414 | −1.803 | 0.0007 |
| Our DFT code | r2scan+rvv10 | 500 | Y2Ti3Pb3H30 | 12.539 | 78 | −51464.08426 | −1.799 | 0.0008 |
| Our DFT code | r2scan+rvv10 | 500 | Y2Ti3Pb3H30 | 12.607 | 78 | −51463.55845 | −1.387 | 0.0005 |
| Our DFT code | r2scan+rvv10 | 500 | Y2Ti3Pb3H30 | 12.570 | 78 | −51463.55921 | −1.426 | 0.0033 |
| Our DFT code | r2scan+rvv10 | 500 | Y2Ti3Pb3H30 | 12.496 | 78 | −51464.36386 | −1.691 | 0.0006 |
| Our DFT code | r2scan+rvv10 | 500 | Y2Ti3Pb3H30 | 12.576 | 78 | −51463.80191 | −1.735 | 0.0017 |
| Our DFT code | r2scan+rvv10 | 500 | Y2Ti3Pb3H30 | 12.518 | 78 | −51464.22605 | −1.755 | 0.0008 |
| Our DFT code | r2scan+rvv10 | 500 | Y2Ti3Pb3H30 | 12.558 | 78 | −51463.94136 | −1.815 | 0.0009 |
